# Excerpts of the magnetic runs: Er3Al4O4F13 (part 2 of 3)

These runs are our DFT code's, and start from VASP's structure. Unless another functional is named they are based on r²SCAN, with a Hubbard U where the polymorph has one.

The nominal charges in Er3Al4O4F13 are Er +3, Al +3, O -2 and F -1.

The same in HSE06+D4, polymorph F3
state      E (eV)         gap (eV)  moments (μB)
filling 1  -102466.40082  6.016     Er +2.96,+2.96,+2.96,+2.97,+2.96,-2.95
filling 3  -102464.90369  5.012     Er +0.99,+2.96,+2.96,+2.97,+2.96,+2.95

The primitive cell to which the supercells and wavevectors below refer, and its spins, polymorph F3
a =   5.0619  -0.0006   0.0011  (Å; length 5.062)
b =  -0.9807   9.8775   0.0094  (Å; length 9.926)
c =  -2.4418  -1.4752  11.7200  (Å; length 12.062)
element  fractional position   moment (μB)
Er       0.3259 0.8544 0.0397  +2.96
Er       0.2019 0.5411 0.8155  +2.96
Er       0.5723 0.9068 0.5098  +2.96
Er       0.3957 0.3603 0.0668  +2.97
Er       0.2302 0.0462 0.7941  +2.96
Er       0.5889 0.4031 0.5582  +2.95

Collinear spin orders in r²SCAN+U, polymorph F3, with the occupation matrices held (which in tests changed such energies by up to about a third): the lowest 14 of 34, each against parallel spins in its own supercell (rows of the matrix on the primitive cell)
supercell    spins         above parallel (meV a primitive cell)  gap (eV)
100/010/001  uudddd        -0.419                                 4.25
101/010/002  uuduuddduddu  -0.393                                 4.26
200/010/001  uduudududdud  -0.392                                 4.26
100/010/001  uuuddu        -0.390                                 4.25
100/011/002  uududddduduu  -0.359                                 4.25
100/010/001  uduudu        -0.357                                 4.25
100/010/002  uuduuddduddu  -0.357                                 4.25
100/010/001  uudddu        -0.353                                 4.25
200/010/001  uddududuudud  -0.337                                 4.26
101/010/002  uuuuuddddddu  -0.336                                 4.26
100/010/001  uddudu        -0.320                                 4.25
100/010/001  uduudd        -0.289                                 4.25
200/010/001  uduudddudduu  -0.278                                 4.26
100/010/001  uuuudd        -0.275                                 4.25






No Monte Carlo for polymorph F3, as the fit doesn't determine the couplings: it misses an order that is left out by over two fifths of the rms energy
range of the orders' energies, a spin, over k_B (K): 0.922

The lowest order after its own relaxation in r²SCAN+U+D4, polymorph F3
state         atoms  volume (Å³ an atom)  space group  E (eV)         gap (eV)  moments (μB)
lowest order  48     12.21                P1           -102615.20999  4.246     Er +2.96,+2.96,-2.96,-2.97,-2.96,-2.95



Our DFT code, the run with spin–orbit coupling, polymorph F3. Fully relativistic potentials give this energy a zero of its own.
  R²SCAN+U gives a shell that isn't half full too little orbital moment, in an f shell by several times, so its orbital and total
  moments here are unreliable
Magnetization: |M| = 5.9020 μB,  M = (+5.9020, +0.0002, +0.0002) μB
E sigma→0 (E₀):  -102478.018554 eV
--- Hubbard shell moments (per corrected site; Tr N in electrons; μ in μ_B) ---
  shell 0 (Er): Tr N=11.0002  μ_S=(+2.9009, +0.0003, +0.0001)  μ_L=(+0.9739, +0.0067, +0.0009)  μ=(+3.8749, +0.0070, +0.0010)
  shell 1 (Er): Tr N=10.9962  μ_S=(+2.9034, +0.0002, -0.0000)  μ_L=(+0.9652, +0.0043, +0.0008)  μ=(+3.8686, +0.0045, +0.0008)
  shell 2 (Er): Tr N=10.9911  μ_S=(+2.9057, -0.0001, +0.0001)  μ_L=(+0.9748, -0.0015, +0.0020)  μ=(+3.8805, -0.0015, +0.0021)
  shell 3 (Er): Tr N=10.9957  μ_S=(-2.9029, -0.0003, -0.0001)  μ_L=(-0.9696, -0.0060, -0.0022)  μ=(-3.8725, -0.0063, -0.0022)
  shell 4 (Er): Tr N=10.9954  μ_S=(-2.9026, +0.0000, -0.0000)  μ_L=(-0.9681, +0.0018, -0.0014)  μ=(-3.8707, +0.0018, -0.0015)
  (the other shells' lines are left out)

Our DFT code, high-frequency dielectric response in HSE06, polymorph F3
The run left the spins that it started with, so it sets no share of exact exchange, and the final method is HSE06+D4.

On the structure relaxed in HSE06+D4, polymorph F3 (48 atoms, P1, 12.313 Å³ an atom). The gaps are between the points of a coarse k-mesh, and so are upper limits
method and order          E (eV)         gap (eV)  net moment (μB)  moments (μB)
HSE06+D4, lowest order    -102466.42734  6.018     -6.0             Er +2.96,+2.96,-2.96,-2.97,-2.96,-2.95
HSE06+D4, parallel spins  -102466.42693  6.032     18.0             Er +2.96,+2.96,+2.96,+2.97,+2.96,+2.95
runs in which some moments turned over or changed size, to under a third, and which so ended in another state than they started in: that relaxation


Starting structure, polymorph S10, as r²SCAN+rVV10 relaxed it
atoms  volume (Å³ an atom)
48     12.256

Our DFT code, linear response in r²SCAN+U, polymorph S10, in a first state, with U in = Er 4.0 eV, cell repeated 2×1×1
Crystal: 96 atoms, lattice volume = 1176.536 Å³
Er (atom 42 and its equivalents): n₀ = 10.9937, χ₀ = -0.0103 eV⁻¹, χ = -0.0102 eV⁻¹, U = 1.078 eV
Er (atom 43 and its equivalents): n₀ = 10.9894, χ₀ = -0.0088 eV⁻¹, χ = -0.0086 eV⁻¹, U = 2.866 eV
Er (atom 44 and its equivalents): n₀ = 10.9932, χ₀ = -0.0098 eV⁻¹, χ = -0.0096 eV⁻¹, U = 1.675 eV
Er (atom 45 and its equivalents): n₀ = 10.9945, χ₀ = -0.0101 eV⁻¹, χ = -0.0099 eV⁻¹, U = 1.331 eV
Er (atom 46 and its equivalents): n₀ = 10.9897, χ₀ = -0.0088 eV⁻¹, χ = -0.0086 eV⁻¹, U = 2.829 eV
Er (atom 47 and its equivalents): n₀ = 10.9918, χ₀ = -0.0099 eV⁻¹, χ = -0.0098 eV⁻¹, U = 1.518 eV

Mean energy of the shell's filled levels (eV), polymorph S10, and the U at which r²SCAN+U meets HSE06: U in + (HSE06 − at U in) / (at U in + 1 − at U in)
element  measured from                      HSE06  at U in  at U in + 1  U (eV)
Er       the mean of the filled F p levels  0.676  0.053    -0.492       2.86

Our DFT code, linear response in r²SCAN+U, polymorph S10, in the lowest state of the search below, with U in = Er 2.86 eV, cell repeated 2×1×1
Crystal: 96 atoms, lattice volume = 1176.536 Å³
Er (atom 42 and its equivalents): n₀ = 10.9975, χ₀ = -0.0126 eV⁻¹, χ = -0.0125 eV⁻¹, U = 0.455 eV
Er (atom 43 and its equivalents): n₀ = 10.9922, χ₀ = -0.0103 eV⁻¹, χ = -0.0101 eV⁻¹, U = 1.770 eV
Er (atom 44 and its equivalents): n₀ = 10.9968, χ₀ = -0.0118 eV⁻¹, χ = -0.0117 eV⁻¹, U = 0.913 eV
Er (atom 45 and its equivalents): n₀ = 10.9982, χ₀ = -0.0122 eV⁻¹, χ = -0.0121 eV⁻¹, U = 0.703 eV
Er (atom 46 and its equivalents): n₀ = 10.9925, χ₀ = -0.0103 eV⁻¹, χ = -0.0101 eV⁻¹, U = 1.760 eV
Er (atom 47 and its equivalents): n₀ = 10.9955, χ₀ = -0.0121 eV⁻¹, χ = -0.0119 eV⁻¹, U = 0.700 eV

Mean energy of the shell's filled levels (eV), polymorph S10, and the U at which r²SCAN+U meets HSE06: U in + (HSE06 − at U in) / (at U in + 1 − at U in)
element  measured from                      HSE06  at U in  at U in + 1  U (eV)
Er       the mean of the filled F p levels  0.676  0.679    0.129        2.87

U by element, polymorph S10. The U used comes from the state before the last search, as the mean over that element's sites, and the last column is how far it moves when recalculated in that search's lowest state
element  U used (eV)  from              change (eV)
Er       2.86         matched to HSE06  0.01

Occupation-matrix control in r²SCAN+U, polymorph S10, Er with 11 electrons: 63 of 63 starts converged, and the lowest 29 end within 1 meV an ion of each other.
  
above lowest (eV an ion)  gap (eV)  moments (μB)
0.0000                    4.11      Er |m| 2.96 to 2.96

The routes to the ground state at that U, polymorph S10. Each is named for its start, which the run is free to leave. The fillings tried have the nominal charge's count of electrons, or one within an electron of it. Where none of them beat the state that the search began with, an element's lowest filling is that state's
route                          E (eV)         gap (eV)  moments (μB)
lowest of all                  -102612.50846  4.111     Er -2.96,+2.96,+2.96,+2.96,+2.96,+2.96
each element's lowest filling  -102612.50822  4.105     Er +2.96,+2.96,+2.96,+2.96,+2.96,+2.96
Our code's search              -102612.50823  4.113     Er -2.96,+2.96,-2.96,+2.96,+2.96,+2.96
U-ramping                      not converged            none

Unlike fillings after relaxation of the cell and atoms in r²SCAN+U+D4, polymorph S10. The spin orders are calculated on filling 2
state      atoms  volume (Å³ an atom)  space group  E (eV)         gap (eV)  moments (μB)
filling 1  48     12.527               P1           -102615.3365   3.938     Er +2.96,+2.96,+2.97,+2.97,+2.96,+2.96
filling 2  48     12.528               P1           -102615.33651  3.935     Er +2.96,+2.96,+2.97,+2.97,+2.96,+2.96
filling 3  48     12.512               P1           -102607.6135   1.797     Er +2.96,+0.99,+2.97,+0.99,+0.99,+0.99

The same in HSE06+D4, polymorph S10
state      E (eV)         gap (eV)  moments (μB)
filling 2  -102466.66176  5.716     Er +2.96,+2.96,+2.97,+2.97,+2.96,+2.96
filling 3  -102466.65614  5.718     Er +2.96,+2.96,+2.97,+2.97,+2.96,+2.96

The primitive cell to which the supercells and wavevectors below refer, and its spins, polymorph S10
a =   4.9945   0.0046   0.1152  (Å; length 4.996)
b =   1.0664   9.9831   0.0295  (Å; length 10.040)
c =   1.6264   0.9956  12.0992  (Å; length 12.249)
element  fractional position   moment (μB)
Er       0.1139 0.6365 0.9543  +2.96
Er       0.5775 0.8060 0.5470  +2.96
Er       0.4850 0.6200 0.1806  +2.97
Er       0.0639 0.1383 0.9576  +2.97
Er       0.5792 0.3073 0.5468  +2.96
Er       0.5303 0.1119 0.1864  +2.96

Collinear spin orders in r²SCAN+U, polymorph S10, with the occupation matrices held (which in tests changed such energies by up to about a third): the lowest 14 of 36, each against parallel spins in its own supercell (rows of the matrix on the primitive cell)
supercell    spins         above parallel (meV a primitive cell)  gap (eV)
101/011/002  uuuuuddddddu  -0.331                                 3.94
101/011/002  uduuuddudduu  -0.330                                 3.94
110/020/001  uddududuudud  -0.330                                 3.94
110/020/001  uudududdudud  -0.329                                 3.94
101/011/002  uduudddudduu  -0.329                                 3.94
101/011/002  uduuuddudddu  -0.328                                 3.94
101/010/002  uduudddudduu  -0.327                                 3.94
200/010/001  udddddduuuuu  -0.326                                 3.94
101/010/002  uuuduudddudd  -0.326                                 3.94
101/011/002  uuuduudddudd  -0.324                                 3.94
101/011/002  uuudduddduud  -0.323                                 3.95
100/010/001  uudddu        -0.275                                 3.94
100/010/001  uududd        -0.274                                 3.94
100/010/001  uuduud        -0.274                                 3.94

The order that is called the lowest from here on, polymorph S10
uduudddudduu in 101/010/002
It lies 0.004 meV a primitive cell above uuuuuddddddu in 101/011/002, and is taken because a near-tie goes to the earlier supercell in a fixed list, and to parallel spins.

Heisenberg fit, E = −Σ J s·s′ over pairs of unit spins within 7.0 Å, polymorph S10: 36 orders, rms energy 0.232 meV, rms miss of an order that is left out 0.021 meV
pair   distance (Å)  pairs a cell  J (meV)         error (meV)
Er–Er  3.55–3.57     2             -0.083          0.002
Er–Er  3.86–3.89     2             0.015           0.002
Er–Er  4.98–5.05     12            0.001           0.001
Er–Er  5.08–5.15     3             -0.001          0.002
Er–Er  5.27–5.36     2             -0.001          0.002
Er–Er  5.48–5.48     1             -0.001          0.003
Er–Er  5.94–6.04     5             -0.000          0.001
Er–Er  6.06–6.14     2             not determined
Er–Er  6.25–6.26     2             not determined
Er–Er  6.36–6.39     2             not determined
Er–Er  6.47–6.52     5             -0.000          0.001
Er–Er  6.66–6.75     4             not determined
Er–Er  6.87–6.90     2             not determined

Our DFT code, HSE06, polymorph S10, the lowest order, run in supercell 101/010/002
Crystal: 96 atoms, lattice volume = 1202.641 Å³
Magnetization: 0.0000 μB (386.0000 up, 386.0000 down)
Absolute magnetization: 36.2168 μB (∫|ρ↑−ρ↓|, with the PAW one-centre terms)
E sigma→0 (E₀):  -204921.392376 eV

Our DFT code, HSE06, polymorph S10, a rival (uuuduudddudd in 101/010/002), run in supercell 101/010/002
Crystal: 96 atoms, lattice volume = 1202.641 Å³
Magnetization: 0.0000 μB (386.0000 up, 386.0000 down)
Absolute magnetization: 36.2169 μB (∫|ρ↑−ρ↓|, with the PAW one-centre terms)
E sigma→0 (E₀):  -204921.392375 eV

That rival above the lowest order, polymorph S10. It is the closest among the orders that fit one supercell with the lowest, kept their moments before the hybrid and differ from it in the fitted pairs' alignments. The hybrid's difference is rounded to a hundredth of a meV
functional  meV a primitive cell
r²SCAN+U    0.001
HSE06       0.000
other orders that lie below that rival in r²SCAN+U and weren't run in HSE06: 7, the nearest within 0.001 meV of the lowest

Classical Monte Carlo on the fitted couplings, without anisotropy, polymorph S10. Those that aren't determined keep the damped fit's own values. The order parameter m is the root of the spins' share in their strongest wavevector, and the other columns are the largest cell's. χ is from the net moment's mean square with nothing subtracted, so in a cell with a net moment it grows with the cell
T (K)    m, 288 spins  m, 960 spins  m, 4032 spins  C (k_B a spin)  χ (μB/T a spin)  net moment / saturation  wavevector
0.00822  0.739         0.714         0.703          0.78            147              0.011                    0.5 0.5 0.5
0.0109   0.638         0.684         0.682          1.01            92.8             0.011                    0.5 0.5 0.5
0.0145   0.603         0.565         0.605          0.89            73.5             0.011                    0.5 0.5 0.5
0.0192   0.563         0.476         0.417          0.74            48.4             0.010                    0.5 0.5 0.5
0.0255   0.479         0.383         0.264          0.69            34.9             0.010                    0.5 0.5 0.333
0.0338   0.453         0.332         0.211          0.69            24.9             0.009                    0.5 0.5 0.333
0.0449   0.400         0.287         0.167          0.79            19.6             0.010                    0.5 0.375 0.667

Peaks in that Monte Carlo, polymorph S10
spins  peak of m's variance (K)  maximum of smoothed C (K)  its height (k_B a spin)
288    0.02                      0.00947                    0.86
960    0.02                      0.00822                    0.98
4032   0.02                      0.0109                     0.91
peak of m's variance for 8 sets of couplings drawn from the fit's errors, each cooled through half as many temperatures, 288 spins (K): 0.03, 0.02, 0.07, 0.05, 0.02, 0.02, 0.01, 0.06
their standard deviation (K): 0.02
m at the lowest temperature (0.00822 K), from the smallest cell to the largest: 0.739, 0.714, 0.703
the largest cell's strongest wavevector at the 13 temperatures below the peak: 0.5 0.5 0.5 at 13
its highest m there: 0.703

The lowest order after its own relaxation in r²SCAN+U+D4, polymorph S10. A supercell has its own k-mesh, so this energy doesn't compare with the primitive cell's
state         atoms  volume (Å³ an atom)  space group  E (eV)        gap (eV)  moments (μB)
lowest order  96     12.528               P1           -205230.6744  3.944     Er |m| 2.96 to 2.97



Our DFT code, the run with spin–orbit coupling, polymorph S10. Fully relativistic potentials give this energy a zero of its own.
  R²SCAN+U gives a shell that isn't half full too little orbital moment, in an f shell by several times, so its orbital and total
  moments here are unreliable
Magnetization: |M| = 0.0000 μB,  M = (-0.0000, -0.0000, +0.0000) μB
E sigma→0 (E₀):  -204956.409989 eV
--- Hubbard shell moments (per corrected site; Tr N in electrons; μ in μ_B) ---
  shell 0 (Er): Tr N=10.9976  μ_S=(+2.9018, +0.0002, +0.0001)  μ_L=(+0.9735, +0.0033, +0.0005)  μ=(+3.8753, +0.0035, +0.0005)
  shell 1 (Er): Tr N=10.9920  μ_S=(-2.9043, +0.0004, -0.0001)  μ_L=(-0.9699, +0.0079, -0.0020)  μ=(-3.8742, +0.0083, -0.0021)
  shell 2 (Er): Tr N=10.9965  μ_S=(-2.9030, +0.0003, -0.0001)  μ_L=(-0.9727, +0.0059, -0.0027)  μ=(-3.8757, +0.0062, -0.0029)
  shell 3 (Er): Tr N=10.9982  μ_S=(+2.9021, -0.0003, -0.0001)  μ_L=(+0.9701, -0.0051, -0.0023)  μ=(+3.8723, -0.0053, -0.0025)
  shell 4 (Er): Tr N=10.9923  μ_S=(-2.9041, +0.0005, -0.0001)  μ_L=(-0.9689, +0.0090, -0.0014)  μ=(-3.8729, +0.0095, -0.0014)
  (the other shells' lines are left out)

Our DFT code, high-frequency dielectric tensor by linear response in HSE06, polymorph S10, and the hybrid's share of exact exchange
  2.338   -0.019   -0.015
 -0.019    2.336    0.007
 -0.016    0.007    2.203
3 / trace = 3 / 6.877 = 0.436

On the structure relaxed in r2SCAN+EpsX+D4, polymorph S10 (96 atoms, P1, 12.267 Å³ an atom). The gaps are between the points of a coarse k-mesh, and so are upper limits
method and order                E (eV)         gap (eV)  net moment (μB)  moments (μB)
r2SCAN+EpsX+D4, lowest order    -205106.3507   9.967     0.0              Er |m| 2.98 to 2.98
r2SCAN+EpsX+D4, parallel spins  -205106.35043  9.942     36.0             Er |m| 2.98 to 2.98
HSE06+D4, lowest order          -204932.99989  5.743     0.0              Er |m| 2.96 to 2.97

The lowest order's own cell after that relaxation, and its moments over 0.3 μB, polymorph S10
a =   9.9116   0.0036   0.2445  (Å; length 9.915)
b =  -1.0524  -9.9243  -0.0387  (Å; length 9.980)
c =   3.3234  -0.9963 -11.8921  (Å; length 12.388)
element  fractional position   moment (μB)
Er       0.5343 0.3630 0.0469  +2.98
Er       0.5619 0.1944 0.4523  -2.98
Er       0.3329 0.3799 0.8194  +2.98
Er       0.5113 0.8610 0.0435  +2.98
Er       0.5627 0.6928 0.4524  -2.98
Er       0.3580 0.8880 0.8137  -2.98
Er       0.0343 0.3630 0.0469  -2.98
Er       0.0619 0.1944 0.4523  +2.98
Er       0.8329 0.3799 0.8194  -2.98
Er       0.0113 0.8610 0.0435  -2.98
Er       0.0627 0.6928 0.4524  +2.98
Er       0.8580 0.8880 0.8137  +2.98

Starting structure, polymorph S19, as r²SCAN+rVV10 relaxed it
atoms  volume (Å³ an atom)
24     12.423

Our DFT code, linear response in r²SCAN+U, polymorph S19, in a first state, with U in = Er 4.0 eV, cell repeated 2×1×1
Crystal: 48 atoms, lattice volume = 596.324 Å³
The response gave no U.

Mean energy of the shell's filled levels (eV), polymorph S19, and the U at which r²SCAN+U meets HSE06: U in + (HSE06 − at U in) / (at U in + 1 − at U in)
element  measured from                      HSE06  at U in  at U in + 1  U (eV)
Er       the mean of the filled F p levels  0.515  -0.103   -0.646       2.86

Our DFT code, linear response in r²SCAN+U, polymorph S19, in the lowest state of the search below, with U in = Er 2.86 eV, cell repeated 2×1×1
Crystal: 48 atoms, lattice volume = 596.324 Å³
Er (atom 21 and its equivalents): n₀ = 10.9905, χ₀ = -0.0099 eV⁻¹, χ = -0.0097 eV⁻¹, U = 1.916 eV
Er (atom 22 and its equivalents): n₀ = 10.9972, χ₀ = -0.0111 eV⁻¹, χ = -0.0110 eV⁻¹, U = 0.916 eV
Er (atom 23 and its equivalents): n₀ = 10.9941, χ₀ = -0.0118 eV⁻¹, χ = -0.0117 eV⁻¹, U = 0.941 eV

Mean energy of the shell's filled levels (eV), polymorph S19, and the U at which r²SCAN+U meets HSE06: U in + (HSE06 − at U in) / (at U in + 1 − at U in)
element  measured from                      HSE06  at U in  at U in + 1  U (eV)
Er       the mean of the filled F p levels  0.513  0.523    -0.021       2.88

U by element, polymorph S19. The U used comes from the state before the last search, as the mean over that element's sites, and the last column is how far it moves when recalculated in that search's lowest state
element  U used (eV)  from              change (eV)
Er       2.86         matched to HSE06  0.02

Occupation-matrix control in r²SCAN+U, polymorph S19, Er with 11 electrons: 63 of 63 starts converged, and the lowest 51 end within 1 meV an ion of each other.
  
above lowest (eV an ion)  gap (eV)  moments (μB)
0.0000                    4.59      Er |m| 2.96 to 2.97

The routes to the ground state at that U, polymorph S19. Each is named for its start, which the run is free to leave. The fillings tried have the nominal charge's count of electrons, or one within an electron of it. Where none of them beat the state that the search began with, an element's lowest filling is that state's
route                          E (eV)         gap (eV)  moments (μB)
lowest of all                  -51306.26036   4.595     Er +2.96,+2.97,+2.96
each element's lowest filling  -51306.26036   4.596     Er +2.96,+2.97,+2.96
Our code's search              -51306.25998   4.597     Er +2.96,+2.97,+2.96
U-ramping                      not converged            none

Unlike fillings after relaxation of the cell and atoms in r²SCAN+U+D4, polymorph S19. The spin orders are calculated on filling 1
state      atoms  volume (Å³ an atom)  space group  E (eV)        gap (eV)  moments (μB)
filling 1  24     12.667               P1           -51307.65319  4.408     Er +2.96,+2.97,+2.96
filling 2  24     12.669               P1           -51307.65231  4.396     Er +2.96,+2.97,+2.96
filling 3  24     12.663               P1           -51303.80407  2.295     Er +0.99,+2.97,+0.98

The same in HSE06+D4, polymorph S19
state      E (eV)        gap (eV)  moments (μB)
filling 1  -51233.21831  6.231     Er +2.96,+2.97,+2.96
filling 3  -51233.21837  6.229     Er +2.96,+2.97,+2.96

The primitive cell to which the supercells and wavevectors below refer, and its spins, polymorph S19
a =   6.1470   0.0088  -0.0124  (Å; length 6.147)
b =   1.4424   6.7180  -0.0077  (Å; length 6.871)
c =   0.9007   0.0058   7.3622  (Å; length 7.417)
element  fractional position   moment (μB)
Er       0.7504 0.5779 0.8462  +2.96
Er       0.9572 0.0494 0.8889  +2.97
Er       0.4894 0.1023 0.5784  +2.96

Collinear spin orders in r²SCAN+U, polymorph S19, with the occupation matrices held (which in tests changed such energies by up to about a third): the lowest 14 of 33, each against parallel spins in its own supercell (rows of the matrix on the primitive cell)
supercell    spins         above parallel (meV a primitive cell)  gap (eV)
100/010/004  uuuuuuuuuddd  0.003                                  4.40
110/020/001  uudddu        0.008                                  4.41
100/010/002  uuuddd        0.009                                  4.40
101/011/002  uudddu        0.017                                  4.40
101/010/002  uuuddd        0.034                                  4.41
100/020/001  uuuddd        0.035                                  4.41
100/011/002  uudddu        0.040                                  4.41
100/020/001  uddduu        0.042                                  4.41
200/010/001  uuuddd        0.042                                  4.40
100/011/002  uuuddd        0.043                                  4.40
100/011/002  uddduu        0.048                                  4.40
100/020/001  uudddu        0.049                                  4.40
200/010/001  ududud        0.051                                  4.41
101/010/002  ududud        0.060                                  4.40

The order that is called the lowest from here on, polymorph S19
uuu in 100/010/001

Heisenberg fit, E = −Σ J s·s′ over pairs of unit spins within 7.0 Å, polymorph S19: 33 orders, rms energy 0.078 meV, rms miss of an order that is left out 0.009 meV
pair   distance (Å)  pairs a cell  J (meV)         error (meV)
Er–Er  3.60–3.60     1             0.021           0.001
Er–Er  3.75–3.75     1             -0.004          0.001
Er–Er  3.85–3.85     2             0.013           0.001
Er–Er  4.18–4.18     1             0.022           0.001
Er–Er  4.53–4.53     1             0.001           0.001
Er–Er  5.21–5.21     1             0.000           0.001
Er–Er  5.23–5.23     1             0.000           0.001
Er–Er  5.54–5.54     1             0.000           0.001
Er–Er  6.15–6.15     3             0.000           0.000
Er–Er  6.44–6.45     2             0.001           0.001
Er–Er  6.48–6.48     2             0.000           0.001
Er–Er  6.64–6.64     1             not determined
Er–Er  6.87–6.87     3             -0.000          0.000
Er–Er  6.95–6.95     1             not determined

Our DFT code, HSE06, polymorph S19, the lowest order, run in supercell 100/010/002
Crystal: 48 atoms, lattice volume = 608.022 Å³
Magnetization: 18.0000 μB (202.0000 up, 184.0000 down)
Absolute magnetization: 18.0956 μB (∫|ρ↑−ρ↓|, with the PAW one-centre terms)
E sigma→0 (E₀):  -102460.601309 eV

Our DFT code, HSE06, polymorph S19, a rival (uuuddd in 100/010/002), run in supercell 100/010/002
Crystal: 48 atoms, lattice volume = 608.022 Å³
Magnetization: 0.0000 μB (193.0000 up, 193.0000 down)
Absolute magnetization: 18.0960 μB (∫|ρ↑−ρ↓|, with the PAW one-centre terms)
E sigma→0 (E₀):  -102460.601298 eV

That rival above the lowest order, polymorph S19. It is the closest among the orders that fit one supercell with the lowest, kept their moments before the hybrid and differ from it in the fitted pairs' alignments. The hybrid's difference is rounded to a hundredth of a meV
functional  meV a primitive cell
r²SCAN+U    0.009
HSE06       0.010
other orders that lie below that rival in r²SCAN+U and weren't run in HSE06: 2, the nearest within 0.003 meV of the lowest

No Monte Carlo for polymorph S19, as the fit doesn't determine the couplings: the orders' rms energy is under a tenth of a meV
range of the orders' energies, a spin, over k_B (K): 0.556

The lowest order after its own relaxation in r²SCAN+U+D4, polymorph S19
state         atoms  volume (Å³ an atom)  space group  E (eV)        gap (eV)  moments (μB)
lowest order  24     12.667               P1           -51307.65319  4.408     Er +2.96,+2.97,+2.96



Our DFT code, the run with spin–orbit coupling, polymorph S19. Fully relativistic potentials give this energy a zero of its own.
  R²SCAN+U gives a shell that isn't half full too little orbital moment, in an f shell by several times, so its orbital and total
  moments here are unreliable
Magnetization: |M| = 8.8530 μB,  M = (+8.8530, -0.0001, +0.0003) μB
E sigma→0 (E₀):  -51239.108853 eV
--- Hubbard shell moments (per corrected site; Tr N in electrons; μ in μ_B) ---
  shell 0 (Er): Tr N=10.9904  μ_S=(+2.9058, -0.0001, +0.0000)  μ_L=(+0.9710, -0.0009, +0.0021)  μ=(+3.8768, -0.0009, +0.0022)
  shell 1 (Er): Tr N=10.9961  μ_S=(+2.9042, +0.0001, -0.0002)  μ_L=(+0.9761, +0.0019, -0.0050)  μ=(+3.8802, +0.0021, -0.0052)
  shell 2 (Er): Tr N=10.9942  μ_S=(+2.9033, -0.0002, +0.0001)  μ_L=(+0.9712, -0.0044, +0.0029)  μ=(+3.8745, -0.0046, +0.0031)

Our DFT code, high-frequency dielectric tensor by linear response in HSE06, polymorph S19, and the hybrid's share of exact exchange
  2.271   -0.005    0.031
 -0.005    2.256   -0.005
  0.031   -0.004    2.283
3 / trace = 3 / 6.810 = 0.441

On the last structure of an unfinished relaxation in r2SCAN+EpsX+D4, polymorph S19 (24 atoms, P1, 12.397 Å³ an atom). The gaps are between the points of a coarse k-mesh, and so are upper limits
method and order              E (eV)        gap (eV)  net moment (μB)  moments (μB)
r2SCAN+EpsX+D4, lowest order  -51276.25239  10.696    9.0              Er +2.98,+2.98,+2.98
HSE06+D4, lowest order        -51233.13033  6.264     9.0              Er +2.96,+2.96,+2.96
that relaxation stopped short, so this isn't the hybrid's own structure

The lowest order's own cell after that relaxation, and its moments over 0.3 μB, polymorph S19
a =   6.1081  -0.0022  -0.0150  (Å; length 6.108)
b =   1.4214   6.6697  -0.0095  (Å; length 6.819)
c =   0.8918   0.0028   7.3003  (Å; length 7.355)
element  fractional position   moment (μB)
Er       0.7472 0.5775 0.8442  +2.98
Er       0.9584 0.0477 0.8893  +2.98
Er       0.4928 0.1026 0.5782  +2.98

Starting structure, polymorph S20, as r²SCAN+rVV10 relaxed it
atoms  volume (Å³ an atom)
24     12.264

Our DFT code, linear response in r²SCAN+U, polymorph S20, in a first state, with U in = Er 4.0 eV, cell repeated 2×2×1
Crystal: 96 atoms, lattice volume = 1177.360 Å³
The response gave no U.

Mean energy of the shell's filled levels (eV), polymorph S20, and the U at which r²SCAN+U meets HSE06: U in + (HSE06 − at U in) / (at U in + 1 − at U in)
element  measured from                      HSE06  at U in  at U in + 1  U (eV)
Er       the mean of the filled F p levels  0.688  0.043    -0.496       2.8

Our DFT code, linear response in r²SCAN+U, polymorph S20, in the lowest state of the search below, with U in = Er 2.8 eV, cell repeated 2×2×1
Crystal: 96 atoms, lattice volume = 1177.360 Å³
Er (atom 21 and its equivalents): n₀ = 10.9975, χ₀ = -0.0127 eV⁻¹, χ = -0.0126 eV⁻¹, U = 0.639 eV
Er (atom 22 and its equivalents): n₀ = 10.9920, χ₀ = -0.0104 eV⁻¹, χ = -0.0102 eV⁻¹, U = 1.746 eV
Er (atom 23 and its equivalents): n₀ = 10.9957, χ₀ = -0.0121 eV⁻¹, χ = -0.0120 eV⁻¹, U = 0.662 eV

Mean energy of the shell's filled levels (eV), polymorph S20, and the U at which r²SCAN+U meets HSE06: U in + (HSE06 − at U in) / (at U in + 1 − at U in)
element  measured from                      HSE06  at U in  at U in + 1  U (eV)
Er       the mean of the filled F p levels  0.688  0.721    0.172        2.86

U by element, polymorph S20. The U used comes from the state before the last search, as the mean over that element's sites, and the last column is how far it moves when recalculated in that search's lowest state
element  U used (eV)  from              change (eV)
Er       2.8          matched to HSE06  0.06

Occupation-matrix control in r²SCAN+U, polymorph S20, Er with 11 electrons: 63 of 63 starts converged, and the lowest 24 end within 1 meV an ion of each other.
  
above lowest (eV an ion)  gap (eV)  moments (μB)
0.0000                    3.92      Er |m| 2.95 to 2.96

The routes to the ground state at that U, polymorph S20. Each is named for its start, which the run is free to leave. The fillings tried have the nominal charge's count of electrons, or one within an electron of it. Where none of them beat the state that the search began with, an element's lowest filling is that state's
route                          E (eV)         gap (eV)  moments (μB)
lowest of all                  -51306.1362    3.918     Er +2.96,+2.96,+2.95
each element's lowest filling  -51306.1362    3.917     Er +2.96,+2.96,+2.95
Our code's search              -51306.13618   3.915     Er -2.96,+2.96,+2.95
U-ramping                      not converged            none

Unlike fillings after relaxation of the cell and atoms in r²SCAN+U+D4, polymorph S20. The spin orders are calculated on filling 2
state      atoms  volume (Å³ an atom)  space group  E (eV)        gap (eV)  moments (μB)
filling 1  24     12.544               P1           -51307.55029  3.74      Er +2.96,+2.96,+2.95
filling 2  24     12.546               P1           -51307.55062  3.747     Er +2.96,+2.96,+2.95
filling 3  24     12.548               P1           -51307.55036  3.743     Er +2.96,+2.96,+2.95

The primitive cell to which the supercells and wavevectors below refer, and its spins, polymorph S20
a =   4.9866   0.0341   0.1453  (Å; length 4.989)
b =   0.5367   5.0297   0.0767  (Å; length 5.059)
c =   1.3971   0.6472  12.0622  (Å; length 12.160)
element  fractional position   moment (μB)
Er       0.6902 0.5268 0.0405  +2.96
Er       0.2047 0.1879 0.4550  +2.96
Er       0.2699 0.5766 0.8117  +2.95

Collinear spin orders in r²SCAN+U, polymorph S20, with the occupation matrices held (which in tests changed such energies by up to about a third): the lowest 14 of 36, each against parallel spins in its own supercell (rows of the matrix on the primitive cell)
supercell    spins         above parallel (meV a primitive cell)  gap (eV)
101/020/002  uududdduuddu  -0.114                                 3.76
200/010/001  uuuddd        -0.114                                 3.76
200/010/001  ududud        -0.114                                 3.76
101/010/002  uddduu        -0.113                                 3.76
101/010/002  uudddu        -0.112                                 3.76
101/011/002  uudddu        -0.111                                 3.76
101/020/002  uuddduduuudd  -0.111                                 3.76
110/020/001  uuuddd        -0.110                                 3.76
110/020/001  ududud        -0.110                                 3.76
101/011/002  uddduu        -0.109                                 3.76
100/020/001  uudddu        -0.049                                 3.76
100/011/002  uuuddd        -0.047                                 3.76
100/011/002  ududud        -0.046                                 3.76
100/010/001  udd           -0.046                                 3.74

The order that is called the lowest from here on, polymorph S20
uddduu in 101/010/002
It lies 0.001 meV a primitive cell above uududdduuddu in 101/020/002, and is taken because a near-tie goes to the earlier supercell in a fixed list, and to parallel spins.

Heisenberg fit, E = −Σ J s·s′ over pairs of unit spins within 7.0 Å, polymorph S20: 36 orders, rms energy 0.072 meV, rms miss of an order that is left out 0.002 meV
pair   distance (Å)  pairs a cell  J (meV)  error (meV)
Er–Er  3.69–3.69     1             0.036    0.000
Er–Er  3.73–3.73     1             -0.058   0.000
Er–Er  4.97–4.99     4             0.001    0.000
Er–Er  5.06–5.06     3             0.000    0.000
Er–Er  5.15–5.15     1             0.001    0.000
Er–Er  5.50–5.50     1             0.000    0.000
Er–Er  5.99–5.99     1             -0.001   0.000
Er–Er  6.02–6.02     1             -0.000   0.000
Er–Er  6.09–6.09     1             -0.000   0.000
Er–Er  6.16–6.16     1             0.000    0.000
Er–Er  6.31–6.31     1             -0.001   0.000
Er–Er  6.43–6.43     1             -0.000   0.000
Er–Er  6.56–6.57     1             0.000    0.000
Er–Er  6.69–6.69     3             -0.001   0.000
Er–Er  6.74–6.74     1             0.000    0.000

